# More states and competing phases in DFT: K16CaPb11Br32O4

DFT here is VASP in r²SCAN+rVV10.

KPb2Br5, as DFT relaxed it:
I4/mcm; a 8.363, b 8.363, c 14.154, α 90.0, β 90.0, γ 90.0
K 4a 0.000 0.000 0.250
Pb 8h 0.662 0.162 0.500
Br 16l 0.156 0.344 0.140
Br 4c 0.000 0.000 0.500
K has 10 Br at 3.52–3.54 Å; Pb has 8 Br at 2.92–3.32 Å.

The relaxation of KPb2Br5 on the coarser k-mesh, printed by the script:
step   energy/eV  volume/Å³  force/(eV/Å)  pressure/GPa  cycles
   1  -390.07884    522.316        0.0351        -0.667       9
   2  -390.13071    511.922        0.0418        -0.386       9
   3  -390.17146    503.016        0.0218        -0.202      10
   4  -390.18742     494.93        0.0067        -0.002      10

VASP's OSZICAR for KPb2Br5, on the final 3×3×4 k-mesh:
       N       E                     dE             d eps       ncg     rms          rms(c)
DAV:   1    -0.390185038933E+03   -0.39019E+03   -0.27671E+00  3832   0.121E+01    0.958E-01
DAV:   2    -0.390187442627E+03   -0.24037E-02   -0.17113E-01  4688   0.376E+00    0.893E-01
DAV:   3    -0.390186617653E+03    0.82497E-03   -0.10815E-02  4216   0.712E-01    0.545E-01
DAV:   4    -0.390187207258E+03   -0.58961E-03   -0.68499E-03  4128   0.591E-01    0.106E-01
DAV:   5    -0.390187293623E+03   -0.86365E-04   -0.62975E-04  4528   0.174E-01    0.665E-02
DAV:   6    -0.390187311314E+03   -0.17692E-04   -0.99334E-05  3872   0.538E-02    0.187E-02
DAV:   7    -0.390187315047E+03   -0.37325E-05   -0.56565E-06  2192   0.209E-02
   1 F= -.39018732E+03 E0= -.39018732E+03  d E =-.206132E-48

Pb, as DFT relaxed it:
Fm-3m; a 4.964, b 4.964, c 4.964, α 90.0, β 90.0, γ 90.0
Pb 4a 0.000 0.000 0.000
Pb has 12 neighbours at 3.51 Å.

The relaxation of Pb on the coarser k-mesh, printed by the script:
step  energy/eV  volume/Å³  force/(eV/Å)  pressure/GPa  cycles
   1  -55.58786     31.203             0        -0.808       9
   2   -55.5891     30.583             0         0.139      11

VASP's OSZICAR for Pb, on the final 12×12×12 k-mesh:
       N       E                     dE             d eps       ncg     rms          rms(c)
DAV:   1    -0.555651412972E+02   -0.55565E+02   -0.18930E-01  5248   0.622E+00    0.317E-01
DAV:   2    -0.555609638347E+02    0.41775E-02   -0.89609E-03  5456   0.135E+00    0.115E-01
DAV:   3    -0.555607632346E+02    0.20060E-03   -0.17773E-03  5664   0.576E-01    0.385E-02
DAV:   4    -0.555608408880E+02   -0.77653E-04   -0.15455E-04  5552   0.706E-02    0.472E-03
DAV:   5    -0.555608431652E+02   -0.22772E-05   -0.22818E-06  5616   0.123E-02    0.312E-03
DAV:   6    -0.555608467052E+02   -0.35400E-05   -0.87119E-07  5600   0.374E-03    0.788E-04
DAV:   7    -0.555608472469E+02   -0.54172E-06   -0.31835E-08  4720   0.218E-03    0.156E-04
DAV:   8    -0.555608471112E+02    0.13569E-06   -0.86593E-09  2912   0.586E-04
   1 F= -.55560847E+02 E0= -.55557669E+02  d E =-.635685E-02

KCaBr3, as DFT relaxed it:
Cmcm; a 4.229, b 13.881, c 10.697, α 90.0, β 90.0, γ 90.0
K 4c 0.500 0.248 0.750
Ca 4a 0.000 0.000 0.500
Br 8f 0.500 0.137 0.444
Br 4c 0.000 0.071 0.750
K has 8 Br at 3.24–3.62 Å; Ca has 6 Br at 2.85–2.90 Å.

The relaxation of KCaBr3 on the coarser k-mesh, printed by the script:
step   energy/eV  volume/Å³  force/(eV/Å)  pressure/GPa  cycles
   1  -140.15536    325.562        0.0261         -0.75       9
   2   -140.1775    319.088        0.0309        -0.364       9
   3  -140.18398    313.374        0.0132         0.071      10
   4  -140.18439    313.956         0.003         0.013      11

VASP's OSZICAR for KCaBr3, on the final 6×4×2 k-mesh:
       N       E                     dE             d eps       ncg     rms          rms(c)
DAV:   1    -0.140261641028E+03   -0.14026E+03   -0.23178E+00  4248   0.105E+01    0.311E+00
DAV:   2    -0.140201341548E+03    0.60299E-01   -0.21196E-01  4792   0.378E+00    0.953E-01
DAV:   3    -0.140186738515E+03    0.14603E-01   -0.48156E-02  4584   0.106E+00    0.658E-01
DAV:   4    -0.140186591201E+03    0.14731E-03   -0.46418E-03  4808   0.411E-01    0.239E-01
DAV:   5    -0.140186239861E+03    0.35134E-03   -0.26989E-03  4456   0.254E-01    0.989E-02
DAV:   6    -0.140186270642E+03   -0.30782E-04   -0.29513E-04  4640   0.109E-01    0.647E-02
DAV:   7    -0.140186257027E+03    0.13616E-04   -0.45891E-05  4568   0.466E-02    0.759E-03
DAV:   8    -0.140186254846E+03    0.21807E-05   -0.65280E-06  3192   0.147E-02
   1 F= -.14018625E+03 E0= -.14018625E+03  d E =-.525549E-26

KPbBr3, as DFT relaxed it:
Pnma; a 8.387, b 4.519, c 17.116, α 90.0, β 90.0, γ 90.0
K 4c 0.376 0.250 0.799
Pb 4c 0.270 0.750 0.548
Br 4c 0.135 0.250 0.445
Br 4c 0.508 0.750 0.400
Br 4c 0.165 0.750 0.714
K has 8 Br at 3.22–3.66 Å; Pb has 7 Br at 2.97–3.40 Å.

The relaxation of KPbBr3 on the coarser k-mesh, printed by the script:
step   energy/eV  volume/Å³  force/(eV/Å)  pressure/GPa  cycles
   1  -440.34148    696.495        0.0243        -0.664      10
   2  -440.40448    682.622        0.0308        -0.391      10
   3   -440.4483    674.677        0.0262        -0.257       9
   4    -440.482    668.344        0.0358        -0.174      10
   5  -440.51036    662.239        0.0574         -0.09      10
   6  -440.53479    656.631         0.079        -0.022      10
   7   -440.5565     651.45        0.0981         0.041      10
   8  -440.57183    646.688        0.0973         0.116      10
   9  -440.57922     643.67        0.0472          0.15      10
  10  -440.58324    647.338        0.0343         0.034      11
  11  -440.58436    648.788        0.0115         0.021      12

VASP's OSZICAR for KPbBr3, on the final 5×3×2 k-mesh:
       N       E                     dE             d eps       ncg     rms          rms(c)
DAV:   1    -0.440591103128E+03   -0.44059E+03   -0.32989E+00  3464   0.114E+01    0.125E+00
DAV:   2    -0.440597993683E+03   -0.68906E-02   -0.32232E-01  4784   0.320E+00    0.122E+00
DAV:   3    -0.440593973209E+03    0.40205E-02   -0.17182E-02  4552   0.806E-01    0.966E-01
DAV:   4    -0.440587823066E+03    0.61501E-02   -0.26378E-02  4072   0.922E-01    0.159E-01
DAV:   5    -0.440588542756E+03   -0.71969E-03   -0.88910E-03  4624   0.333E-01    0.178E-01
DAV:   6    -0.440588372063E+03    0.17069E-03   -0.51511E-04  4376   0.115E-01    0.118E-01
DAV:   7    -0.440588321734E+03    0.50330E-04   -0.28520E-04  3856   0.656E-02    0.210E-02
DAV:   8    -0.440588320787E+03    0.94629E-06   -0.24774E-05  3136   0.296E-02
   1 F= -.44058832E+03 E0= -.44058832E+03  d E =-.102745E-47

K6CaBr8, as DFT relaxed it:
Fm-3m; a 12.996, b 12.996, c 12.996, α 90.0, β 90.0, γ 90.0
K 24d 0.000 0.250 0.750
Ca 4b 0.500 0.000 0.000
Br 8c 0.250 0.250 0.750
Br 24e 0.724 0.000 0.000
K has 6 Br at 3.25–3.27 Å; Ca has 6 Br at 2.91 Å.

The relaxation of K6CaBr8 on the coarser k-mesh, printed by the script:
step   energy/eV  volume/Å³  force/(eV/Å)  pressure/GPa  cycles
   1  -195.87954    569.197        0.0022        -0.484      10
   2    -195.905    557.889        0.0062         -0.21      12
   3  -195.91098    548.761        0.0003         0.026      12

VASP's OSZICAR for K6CaBr8, on the final 3×3×3 k-mesh:
       N       E                     dE             d eps       ncg     rms          rms(c)
DAV:   1    -0.195924176000E+03   -0.19592E+03   -0.25597E+00   768   0.922E+00    0.196E+00
DAV:   2    -0.195914136543E+03    0.10039E-01   -0.23443E-01  1040   0.312E+00    0.103E+00
DAV:   3    -0.195910635564E+03    0.35010E-02   -0.19996E-02   968   0.709E-01    0.701E-01
DAV:   4    -0.195910620815E+03    0.14749E-04   -0.51419E-03  1032   0.263E-01    0.323E-01
DAV:   5    -0.195910861447E+03   -0.24063E-03   -0.14409E-03   936   0.165E-01    0.138E-01
DAV:   6    -0.195910912738E+03   -0.51291E-04   -0.16564E-04   936   0.725E-02    0.691E-02
DAV:   7    -0.195910958258E+03   -0.45520E-04   -0.45471E-05   744   0.280E-02    0.142E-02
DAV:   8    -0.195910973375E+03   -0.15117E-04   -0.60407E-06   680   0.137E-02    0.561E-03
DAV:   9    -0.195910982733E+03   -0.93581E-05   -0.10627E-05   576   0.132E-02    0.446E-03
DAV:  10    -0.195910983361E+03   -0.62760E-06   -0.13437E-06   608   0.884E-03
   1 F= -.19591098E+03 E0= -.19591098E+03  d E =-.235113E-16

K2PbBr4, as DFT relaxed it:
Pbam; a 8.166, b 13.160, c 4.589, α 90.0, β 90.0, γ 90.0
K 4h 0.910 0.316 0.500
Pb 2a 0.000 0.000 0.000
Br 4g 0.634 0.289 0.000
Br 4h 0.762 0.050 0.500
K has 7 Br at 3.24–3.71 Å; Pb has 6 Br at 2.99–3.08 Å.

The relaxation of K2PbBr4 on the coarser k-mesh, printed by the script:
step   energy/eV  volume/Å³  force/(eV/Å)  pressure/GPa  cycles
   1  -270.60375    513.709        0.0239        -0.611      10
   2  -270.63798    503.493        0.0251        -0.311      11
   3  -270.65476    493.199        0.0065        -0.011      11

VASP's OSZICAR for K2PbBr4, on the final 5×3×2 k-mesh:
       N       E                     dE             d eps       ncg     rms          rms(c)
DAV:   1    -0.270646289007E+03   -0.27065E+03   -0.21210E+00  2448   0.994E+00    0.104E+00
DAV:   2    -0.270659195799E+03   -0.12907E-01   -0.23649E-01  3416   0.306E+00    0.106E+00
DAV:   3    -0.270658415003E+03    0.78080E-03   -0.12402E-02  3168   0.799E-01    0.815E-01
DAV:   4    -0.270657152311E+03    0.12627E-02   -0.15908E-02  3008   0.872E-01    0.200E-01
DAV:   5    -0.270657581365E+03   -0.42905E-03   -0.57820E-03  3120   0.368E-01    0.183E-01
DAV:   6    -0.270657471771E+03    0.10959E-03   -0.36678E-04  3240   0.119E-01    0.108E-01
DAV:   7    -0.270657481767E+03   -0.99957E-05   -0.24393E-04  2720   0.600E-02    0.263E-02
DAV:   8    -0.270657475519E+03    0.62483E-05   -0.21094E-05  2440   0.336E-02    0.138E-02
DAV:   9    -0.270657476354E+03   -0.83527E-06   -0.20594E-05  2328   0.183E-02
   1 F= -.27065748E+03 E0= -.27065748E+03  d E =-.196685E-25

K4CaBr6, as DFT relaxed it:
R-3c; a 12.748, b 12.748, c 15.638, α 90.0, β 90.0, γ 120.0
K 18e 0.000 0.379 0.250
K 6a 0.333 0.667 0.417
Ca 6b 0.333 0.667 0.167
Br 36f 0.967 0.164 0.106
K has 6 or 8 Br at 3.24–3.56 Å; Ca has 6 Br at 2.86 Å.

The relaxation of K4CaBr6 on the coarser k-mesh, printed by the script:
step   energy/eV  volume/Å³  force/(eV/Å)  pressure/GPa  cycles
   1  -291.05486    771.245        0.0336        -0.757       7
   2  -291.11418    755.922        0.0338        -0.487      10
   3  -291.15192    730.252        0.0062          0.08      11
   4  -291.15295    733.667        0.0004         0.002      12

VASP's OSZICAR for K4CaBr6, on the final 3×3×3 k-mesh:
       N       E                     dE             d eps       ncg     rms          rms(c)
DAV:   1    -0.291169669107E+03   -0.29117E+03   -0.37328E+00  1616   0.893E+00    0.207E+00
DAV:   2    -0.291162361105E+03    0.73080E-02   -0.31858E-01  2288   0.346E+00    0.125E+00
DAV:   3    -0.291154964989E+03    0.73961E-02   -0.24664E-02  2288   0.671E-01    0.843E-01
DAV:   4    -0.291154725169E+03    0.23982E-03   -0.52636E-03  2280   0.273E-01    0.262E-01
DAV:   5    -0.291155085197E+03   -0.36003E-03   -0.17809E-03  2168   0.147E-01    0.143E-01
DAV:   6    -0.291155111986E+03   -0.26788E-04   -0.30253E-04  2184   0.102E-01    0.257E-02
DAV:   7    -0.291155109721E+03    0.22650E-05   -0.76760E-06  1248   0.195E-02
   1 F= -.29115511E+03 E0= -.29115511E+03  d E =-.579358E-11

PbBr2, as DFT relaxed it:
Pnma; a 8.011, b 4.734, c 9.580, α 90.0, β 90.0, γ 90.0
Pb 4c 0.234 0.250 0.410
Br 4c 0.017 0.250 0.662
Br 4c 0.858 0.750 0.921
Pb has 7 Br at 2.97–3.27 Å.

The relaxation of PbBr2 on the coarser k-mesh, printed by the script:
step   energy/eV  volume/Å³  force/(eV/Å)  pressure/GPa  cycles
   1  -339.43666    381.805        0.0487        -0.739       9
   2  -339.47772    374.202        0.0566        -0.393       9
   3  -339.50494    365.325        0.0279        -0.057       9
   4   -339.5064    362.899        0.0108         0.068      10
   5  -339.50672    363.365         0.002         0.008      10

VASP's OSZICAR for PbBr2, on the final 5×3×3 k-mesh:
       N       E                     dE             d eps       ncg     rms          rms(c)
DAV:   1    -0.339558926474E+03   -0.33956E+03   -0.20101E+00  2352   0.117E+01    0.107E+00
DAV:   2    -0.339518330481E+03    0.40596E-01   -0.16071E-01  3088   0.322E+00    0.544E-01
DAV:   3    -0.339508646089E+03    0.96844E-02   -0.75533E-02  2872   0.135E+00    0.197E-01
DAV:   4    -0.339508173213E+03    0.47288E-03   -0.77878E-03  2792   0.440E-01    0.120E-01
DAV:   5    -0.339508445856E+03   -0.27264E-03   -0.10819E-03  2688   0.288E-01    0.258E-02
DAV:   6    -0.339508455550E+03   -0.96939E-05   -0.79956E-05  3112   0.630E-02    0.108E-02
DAV:   7    -0.339508451628E+03    0.39218E-05   -0.11185E-05  1912   0.374E-02    0.419E-03
DAV:   8    -0.339508455808E+03   -0.41791E-05   -0.78199E-06  1456   0.153E-02    0.158E-03
DAV:   9    -0.339508456560E+03   -0.75235E-06   -0.17984E-06  1248   0.173E-02
   1 F= -.33950846E+03 E0= -.33950846E+03  d E =-.567513E-39
